# Excerpts of the DFT runs: Cs8Sr2Mn2HgPb3Br24

Calculated with VASP (r²SCAN+rVV10).

The nominal charges in Cs8Sr2Mn2HgPb3Br24 are Cs +1, Sr +2, Mn +2, Hg +2, Pb +2 and Br -1.

VASP, the last line of OSZICAR for every state that had DFT:
polymorph F3, state F1-1, 40 atoms: 1 F= -.87708969E+03 E0= -.87708969E+03  d E =-.725118E-21  mag=    10.0000
    E0 / atoms = -877.08969 / 40 = -21.92724 eV
polymorph F3, state F3-1, 40 atoms: 1 F= -.87708512E+03 E0= -.87708512E+03  d E =-.214389E-28  mag=     9.9999
    E0 / atoms = -877.08512 / 40 = -21.92713 eV
polymorph F3, state F3-21, 40 atoms: 1 F= -.87706920E+03 E0= -.87706920E+03  d E =-.841721E-54  mag=     9.9998
    E0 / atoms = -877.06920 / 40 = -21.92673 eV
polymorph F3, state F3-105, 40 atoms: 1 F= -.87706461E+03 E0= -.87706461E+03  d E =-.222579E-47  mag=     9.9998
    E0 / atoms = -877.06461 / 40 = -21.92662 eV
polymorph F3, state F3-199, 40 atoms: 1 F= -.87705992E+03 E0= -.87705992E+03  d E =-.297806-117  mag=    10.0001
    E0 / atoms = -877.05992 / 40 = -21.92650 eV
polymorph F3, state F1-15, 40 atoms: 1 F= -.87704017E+03 E0= -.87704017E+03  d E =-.192261E-43  mag=     9.9997
    E0 / atoms = -877.04017 / 40 = -21.92600 eV
polymorph F3, state F1-SQS, 40 atoms: 1 F= -.87702019E+03 E0= -.87702019E+03  d E =-.147908E-73  mag=     9.9999
    E0 / atoms = -877.02019 / 40 = -21.92550 eV
polymorph F3, state F1-61, 40 atoms: 1 F= -.87699388E+03 E0= -.87699388E+03  d E =-.131193E-82  mag=     9.9997
    E0 / atoms = -876.99388 / 40 = -21.92485 eV
polymorph F2, state F2-1, 40 atoms: 1 F= -.87699180E+03 E0= -.87699180E+03  d E =-.408685E-53  mag=    10.0002
    E0 / atoms = -876.99180 / 40 = -21.92479 eV
polymorph F3, state F1-91, 40 atoms: 1 F= -.87688335E+03 E0= -.87688335E+03  d E =-.273047E-24  mag=    10.0001
    E0 / atoms = -876.88335 / 40 = -21.92208 eV
polymorph F2, state F2-6, 40 atoms: 1 F= -.87687844E+03 E0= -.87687844E+03  d E =-.120553E-62  mag=    10.0000
    E0 / atoms = -876.87844 / 40 = -21.92196 eV
polymorph F2, state F2-60, 40 atoms: 1 F= -.87683883E+03 E0= -.87683883E+03  d E =-.189219E-65  mag=    10.0000
    E0 / atoms = -876.83883 / 40 = -21.92097 eV
polymorph F2, state F2-24, 40 atoms: 1 F= -.87681625E+03 E0= -.87681625E+03  d E =-.106754E-76  mag=    10.0003
    E0 / atoms = -876.81625 / 40 = -21.92041 eV
polymorph S242, state S242, 40 atoms: 1 F= -.87678058E+03 E0= -.87678058E+03  d E =-.489749E-83  mag=    10.0004
    E0 / atoms = -876.78058 / 40 = -21.91951 eV
polymorph S228, state S228, 40 atoms: 1 F= -.87664737E+03 E0= -.87664737E+03  d E =-.685325-140  mag=     9.9999
    E0 / atoms = -876.64737 / 40 = -21.91618 eV
polymorph F2, state S467, 40 atoms: 1 F= -.87663866E+03 E0= -.87663866E+03  d E =-.203488E-55  mag=    10.0001
    E0 / atoms = -876.63866 / 40 = -21.91597 eV
polymorph S295, state S295, 40 atoms: 1 F= -.87661455E+03 E0= -.87661455E+03  d E =-.201011E-43  mag=    10.0000
    E0 / atoms = -876.61455 / 40 = -21.91536 eV
polymorph S381, state S381, 40 atoms: 1 F= -.87661133E+03 E0= -.87661133E+03  d E =-.498663E-14  mag=    10.0001
    E0 / atoms = -876.61133 / 40 = -21.91528 eV
polymorph S369, state S369, 40 atoms: 1 F= -.87660160E+03 E0= -.87660160E+03  d E =-.324746E-86  mag=    10.0001
    E0 / atoms = -876.60160 / 40 = -21.91504 eV
polymorph S446, state S446, 40 atoms: 1 F= -.87658067E+03 E0= -.87658067E+03  d E =-.614802-132  mag=    10.0003
    E0 / atoms = -876.58067 / 40 = -21.91452 eV
polymorph S513, state S513, 40 atoms: 1 F= -.87645608E+03 E0= -.87645608E+03  d E =-.475852-112  mag=     9.9999
    E0 / atoms = -876.45608 / 40 = -21.91140 eV
polymorph S594, state S594, 40 atoms: 1 F= -.87643017E+03 E0= -.87643017E+03  d E =-.498880E-11  mag=    10.0002
    E0 / atoms = -876.43017 / 40 = -21.91075 eV
polymorph S839, state S839, 40 atoms: 1 F= -.87626550E+03 E0= -.87626550E+03  d E =-.281101E-40  mag=    10.0005
    E0 / atoms = -876.26550 / 40 = -21.90664 eV
polymorph S754, state S754, 40 atoms: 1 F= -.87626480E+03 E0= -.87626480E+03  d E =-.474987E-31  mag=    10.0004
    E0 / atoms = -876.26480 / 40 = -21.90662 eV
polymorph F2, state S1112, 40 atoms: 1 F= -.87611986E+03 E0= -.87611986E+03  d E =-.428749E-23  mag=    10.0004
    E0 / atoms = -876.11986 / 40 = -21.90300 eV
polymorph F2, state S1108, 40 atoms: 1 F= -.87609470E+03 E0= -.87609470E+03  d E =-.153588E-20  mag=    10.0002
    E0 / atoms = -876.09470 / 40 = -21.90237 eV
The same for the competing phases that are in no reaction up to 1200 K:
Br10Cs4Sr3, 34 atoms: 1 F= -.66506168E+03 E0= -.66506168E+03  d E =-.330427E-22
    E0 / atoms = -665.06168 / 34 = -19.56064 eV
Br2Mn (a lone molecule), 3 atoms: 1 F= -.43655451E+02 E0= -.43655451E+02  d E =-.225358E-15  mag=     5.0000
    E0 / atoms = -43.65545 / 3 = -14.55182 eV
Br2Sr (a lone molecule), 3 atoms: 1 F= -.49567559E+02 E0= -.49567559E+02  d E =-.482600E-18
    E0 / atoms = -49.56756 / 3 = -16.52252 eV
BrCs (a lone molecule), 2 atoms: 1 F= -.41451233E+02 E0= -.41451233E+02  d E =-.190738E-14
    E0 / atoms = -41.45123 / 2 = -20.72562 eV
Br2Pb (a lone molecule), 3 atoms: 1 F= -.82926482E+02 E0= -.82926482E+02  d E =-.838637E-23
    E0 / atoms = -82.92648 / 3 = -27.64216 eV
Br2 (a lone molecule), 2 atoms: 1 F= -.25526571E+02 E0= -.25526571E+02  d E =-.517526E-19
    E0 / atoms = -25.52657 / 2 = -12.76329 eV
Hg (a lone atom), 1 atom: 1 F= -.47968232E+02 E0= -.47968232E+02  d E =-.125702E-23
    E0 / atoms = -47.96823 / 1 = -47.96823 eV

VASP's OSZICAR for state F2-1:
       N       E                     dE             d eps       ncg     rms          rms(c)
DAV:   1     0.515980684636E+04    0.51598E+04   -0.14668E+05  8844   0.147E+03
DAV:   2     0.323156252884E+03   -0.48367E+04   -0.45321E+04 12324   0.560E+02
DAV:   3    -0.831763195303E+03   -0.11549E+04   -0.10908E+04 15564   0.311E+02
DAV:   4    -0.971228725207E+03   -0.13947E+03   -0.13703E+03 16896   0.123E+02
DAV:   5    -0.978817440590E+03   -0.75887E+01   -0.74915E+01 13332   0.256E+01
DAV:   6    -0.980368527017E+03   -0.15511E+01   -0.15446E+01 16680   0.178E+01    0.401E+01
DAV:   7    -0.879593105501E+03    0.10078E+03   -0.62315E+01 14784   0.474E+01    0.212E+01
DAV:   8    -0.878588172533E+03    0.10049E+01   -0.54866E+00 16548   0.102E+01    0.176E+01
DAV:   9    -0.876690643891E+03    0.18975E+01   -0.60909E+00 15024   0.885E+00    0.104E+01
DAV:  10    -0.877007603664E+03   -0.31696E+00   -0.32865E+00 15276   0.445E+00    0.685E+00
DAV:  11    -0.877105181899E+03   -0.97578E-01   -0.30895E-01 15492   0.179E+00    0.536E+00
DAV:  12    -0.877020986284E+03    0.84196E-01   -0.18743E-01 15204   0.188E+00    0.229E+00
DAV:  13    -0.876988906790E+03    0.32079E-01   -0.19968E-01 15468   0.115E+00    0.637E-01
DAV:  14    -0.876990515248E+03   -0.16085E-02   -0.19851E-02 14844   0.504E-01    0.370E-01
DAV:  15    -0.876990752617E+03   -0.23737E-03   -0.32177E-03 15780   0.267E-01    0.232E-01
DAV:  16    -0.876991463947E+03   -0.71133E-03   -0.22579E-03 15012   0.171E-01    0.121E-01
DAV:  17    -0.876991806803E+03   -0.34286E-03   -0.87147E-04 14580   0.963E-02    0.831E-02
DAV:  18    -0.876991840480E+03   -0.33677E-04   -0.17799E-04 14916   0.541E-02    0.602E-02
DAV:  19    -0.876991796252E+03    0.44228E-04   -0.63603E-05 11496   0.344E-02    0.163E-02
DAV:  20    -0.876991785850E+03    0.10402E-04   -0.13312E-05  8472   0.241E-02
   1 F= -.87699179E+03 E0= -.87699179E+03  d E =-.124581E-31  mag=    10.0001

VASP's OUTCAR for state F2-1, positions and forces, with the atoms in the order Mn Mn Br Br Br Br Br Br Br Br Br Br Br Br Br Br Br Br Br Br Br Br Br Br Br Br Sr Sr Cs Cs Cs Cs Cs Cs Cs Cs Hg Pb Pb Pb:
 POSITION                                       TOTAL-FORCE (eV/Angst)
 -----------------------------------------------------------------------------------
      3.99624     11.70895      3.23684        -0.002685     -0.006221      0.011260
      4.00651      7.07948      9.88505         0.002685      0.006221     -0.011260
      5.89311      6.00132     11.39424         0.031408     -0.005993      0.013816
      0.01821     16.65238     11.64988        -0.002242      0.010174      0.008635
      5.91563     12.75750      1.75057         0.018590      0.009084     -0.013738
      6.63883     15.60319      7.69800        -0.000496      0.013974     -0.002567
      0.00633     11.81901      8.21239         0.000825     -0.016064     -0.006010
      5.37176     13.36386     10.98770        -0.001672     -0.001644      0.008412
      2.10964     12.78711      1.72766        -0.031408      0.005993     -0.013816
      3.98100      9.47406      1.75114         0.000328     -0.008199     -0.006736
      2.08900     10.59414      4.81196         0.006821     -0.000670      0.004580
      1.36222     12.58210     11.99637         0.007584      0.003328      0.002817
      4.02175      9.31437     11.37075        -0.000328      0.008199      0.006736
      2.63099      5.42457      2.13420         0.001672      0.001644     -0.008412
      5.85906     10.56079      4.84279         0.006509      0.003852      0.002218
      7.99642      6.96942      4.90950        -0.000825      0.016064      0.006010
      5.91375      8.19429      8.30994        -0.006821      0.000670     -0.004580
      6.64053      6.20633      1.12553        -0.007584     -0.003328     -0.002817
      7.98454      2.13605      1.47201         0.002242     -0.010174     -0.008635
      5.36774      3.85363      4.34576        -0.004137     -0.009667      0.007633
      2.14369      8.22764      8.27910        -0.006509     -0.003852     -0.002218
      4.00981      4.93954      8.26189        -0.000378     -0.009632     -0.001046
      2.08712      6.03093     11.37133        -0.018590     -0.009084      0.013738
      1.36392      3.18524      5.42390         0.000496     -0.013974      0.002567
      3.99294     13.84889      4.86001         0.000378      0.009632      0.001046
      2.63501     14.93480      8.77613         0.004137      0.009667     -0.007633
      3.99745      6.98287      0.00000        -0.000000      0.000000     -0.000000
      4.00085      2.41135      6.56095        -0.000000      0.000000     -0.000000
      7.97505     13.79389      4.73901         0.001704      0.006919      0.004384
      7.98803      9.59141      1.79144        -0.000980     -0.008173     -0.003101
      4.01051     11.56937      8.05835        -0.005478     -0.005938      0.003140
      3.99224      7.21906      5.06354         0.005478      0.005938     -0.003140
      0.01471      9.19702     11.33046         0.000980      0.008173      0.003101
      0.02770      4.99454      8.38288        -0.001704     -0.006919     -0.004384
      3.99426      2.05632      1.42403         0.001141      0.008753      0.006110
      4.00848     16.73211     11.69787        -0.001141     -0.008753     -0.006110
      0.00000      0.00000      0.00000        -0.000000      0.000000     -0.000000
      0.00791     14.16695      9.89703        -0.000984     -0.013001     -0.010614
      0.00445      9.39422      6.56095        -0.000000      0.000000     -0.000000
      7.99483      4.62148      3.22486         0.000984      0.013001      0.010614
 -----------------------------------------------------------------------------------
    total drift:                                0.000000      0.000000      0.000000
